# A pull to the peak of the stress for F1-1: Mg5Sn4O2F14

Its self-consistent runs, the preliminary ones and those for corrections included. Energies and band edges depend on the cutoff and k-points, and different programs and functionals share no zero. A gap that is reported also takes in k-points off these meshes
| Program | Functional | Cutoff (eV) | Cell | Å³/atom | k-points | Energy (eV) | Band edges on its mesh (eV) | Pressure (GPa) | Largest force (eV/Å) |
| --- | --- | --- | --- | --- | --- | --- | --- | --- | --- |
| Our DFT code | r2scan+rvv10 | 500 | Mg10Sn8O4F28 | 13.761 | 10 | −92550.53929 | 5.9992 8.3716 | 0.011 | 0.0086 |
| Our DFT code | r2scan+rvv10 | 500 | Mg10Sn8O4F28 | 13.761 | 36 | −92550.53942 | 6.0020 8.3715 | 0.011 | 0.0087 |
| Our DFT code | r2scan+rvv10 | 500 | Mg10Sn8O4F28 | 13.821 | 13 | −92550.52474 | 5.9402 8.3773 | −0.209 | 0.0004 |
| Our DFT code | r2scan+rvv10 | 500 | Mg10Sn8O4F28 | 13.960 | 13 | −92550.50470 | 5.7913 8.2835 | −0.709 | 0.0021 |
| Our DFT code | r2scan+rvv10 | 500 | Mg10Sn8O4F28 | 13.960 | 13 | −92550.50778 | 5.8029 8.2303 | −0.606 | 0.0013 |
| Our DFT code | r2scan+rvv10 | 500 | Mg10Sn8O4F28 | 13.821 | 13 | −92550.51967 | 5.9372 8.3959 | −0.204 | 0.0019 |
| Our DFT code | r2scan+rvv10 | 500 | Mg10Sn8O4F28 | 13.821 | 13 | −92550.51088 | 5.9391 8.3808 | −0.205 | 0.0015 |
| Our DFT code | r2scan+rvv10 | 500 | Mg10Sn8O4F28 | 13.821 | 13 | −92550.50803 | 5.9278 8.3880 | −0.275 | 0.0019 |
| Our DFT code | r2scan+rvv10 | 500 | Mg10Sn8O4F28 | 13.826 | 13 | −92550.52492 | 5.9342 8.3786 | −0.228 | 0.0008 |
| Our DFT code | r2scan+rvv10 | 500 | Mg10Sn8O4F28 | 14.011 | 13 | −92550.35429 | 5.8270 8.3482 | −0.463 | 0.0015 |
| Our DFT code | r2scan+rvv10 | 500 | Mg10Sn8O4F28 | 14.111 | 13 | −92550.36517 | 5.7229 8.2615 | −0.780 | 0.0016 |
| Our DFT code | r2scan+rvv10 | 500 | Mg10Sn8O4F28 | 14.090 | 13 | −92550.36584 | 5.7464 8.2772 | −0.708 | 0.0008 |
| Our DFT code | r2scan+rvv10 | 500 | Mg10Sn8O4F28 | 14.428 | 13 | −92549.81890 | 5.4168 8.1062 | −1.574 | 0.0014 |
| Our DFT code | r2scan+rvv10 | 500 | Mg10Sn8O4F28 | 14.374 | 13 | −92549.83002 | 5.4736 8.1501 | −1.408 | 0.0008 |
| Our DFT code | r2scan+rvv10 | 500 | Mg10Sn8O4F28 | 14.371 | 13 | −92549.83008 | 5.4764 8.1529 | −1.401 | 0.0014 |
| Our DFT code | r2scan+rvv10 | 500 | Mg10Sn8O4F28 | 14.635 | 13 | −92549.26713 | 5.1122 7.9981 | −1.595 | 0.0038 |
| Our DFT code | r2scan+rvv10 | 500 | Mg10Sn8O4F28 | 14.590 | 13 | −92549.33106 | 5.1644 8.0747 | −1.424 | 0.0089 |
| Our DFT code | r2scan+rvv10 | 500 | Mg10Sn8O4F28 | 14.631 | 13 | −92549.33731 | 5.1343 8.0554 | −1.488 | 0.0062 |
| Our DFT code | r2scan+rvv10 | 500 | Mg10Sn8O4F28 | 14.865 | 13 | −92548.56003 | 4.9119 7.8440 | −1.074 | 0.0074 |
| Our DFT code | r2scan+rvv10 | 500 | Mg10Sn8O4F28 | 14.960 | 13 | −92548.66898 | 4.8264 7.7498 | −1.269 | 0.0044 |
| Our DFT code | r2scan+rvv10 | 500 | Mg10Sn8O4F28 | 14.983 | 13 | −92548.67438 | 4.8040 7.7317 | −1.311 | 0.0060 |
| Our DFT code | r2scan+rvv10 | 500 | Mg10Sn8O4F28 | 14.991 | 13 | −92548.67452 | 4.7978 7.7272 | −1.329 | 0.0024 |
| Our DFT code | r2scan+rvv10 | 500 | Mg10Sn8O4F28 | 14.504 | 13 | −92549.66163 | 5.2407 8.1039 | −1.383 | 0.0089 |
| Our DFT code | r2scan+rvv10 | 500 | Mg10Sn8O4F28 | 14.454 | 13 | −92549.67606 | 5.2876 8.1639 | −1.234 | 0.0073 |
| Our DFT code | r2scan+rvv10 | 500 | Mg10Sn8O4F28 | 14.469 | 13 | −92549.67721 | 5.2752 8.1535 | −1.256 | 0.0078 |
| Our DFT code | r2scan+rvv10 | 500 | Mg10Sn8O4F28 | 14.813 | 13 | −92548.99011 | 4.9611 7.8763 | −1.330 | 0.0075 |
| Our DFT code | r2scan+rvv10 | 500 | Mg10Sn8O4F28 | 14.817 | 13 | −92548.99372 | 4.9592 7.8709 | −1.302 | 0.0042 |
| Our DFT code | r2scan+rvv10 | 500 | Mg10Sn8O4F28 | 14.822 | 13 | −92548.99412 | 4.9540 7.8647 | −1.302 | 0.0069 |
| Our DFT code | r2scan+rvv10 | 500 | Mg10Sn8O4F28 | 14.550 | 13 | −92549.51401 | 5.2050 8.1113 | −1.391 | 0.0067 |
| Our DFT code | r2scan+rvv10 | 500 | Mg10Sn8O4F28 | 14.727 | 13 | −92549.15349 | 5.0439 7.9509 | −1.376 | 0.0093 |
| Our DFT code | r2scan+rvv10 | 500 | Mg10Sn8O4F28 | 14.730 | 13 | −92549.15404 | 5.0441 7.9492 | −1.365 | 0.0070 |
